# Searches of neighbouring compositions: Sc5Sb2H21

DFT here is VASP in r²SCAN+rVV10. “The potential” is a learned interatomic potential.

Sc5SbH12, as DFT relaxed it:
Amm2; a 3.330, b 16.616, c 6.031, α 90.0, β 90.0, γ 90.0
Sc 4e 0.500 0.147 0.998
Sc 4d 0.000 0.175 0.501
Sc 2b 0.500 0.000 0.462
Sb 2a 0.000 0.000 0.020
H 4d 0.000 0.310 0.663
H 4e 0.500 0.122 0.665
H 4e 0.500 0.262 0.995
H 4e 0.500 0.119 0.332
H 4d 0.000 0.188 0.838
H 4d 0.000 0.440 0.012
Sc has 6 to 9 H at 1.92–2.16 Å.

The relaxation of Sc5SbH12 on the coarser k-mesh, printed by the script:
step   energy/eV  volume/Å³  force/(eV/Å)  pressure/GPa  cycles
   1  -146.10552    163.773        0.0669         1.628       7
   2  -146.12423    166.564        0.0291        -0.027      11
   3  -146.12427    166.966        0.0242        -0.225      10
   4  -146.12555    166.549        0.0099        -0.013      10
   5  -146.10398    166.549        0.1357        -0.053       8
   6   -146.0828    163.238        0.1427         1.711      10
   7  -146.10794    166.684        0.0336        -0.062      11
   8  -146.10809     166.87        0.0074        -0.217      11

VASP's OSZICAR for Sc5SbH12, on the final 10×6×4 k-mesh:
       N       E                     dE             d eps       ncg     rms          rms(c)
DAV:   1    -0.146124047461E+03   -0.14612E+03   -0.23002E+00 17856   0.168E+01    0.117E+00
DAV:   2    -0.146109069182E+03    0.14978E-01   -0.15003E-01 19808   0.204E+01    0.493E-01
DAV:   3    -0.146113848162E+03   -0.47790E-02   -0.57399E-02 19968   0.215E+00    0.217E-01
DAV:   4    -0.146114450943E+03   -0.60278E-03   -0.30313E-03 19936   0.154E+00    0.131E-01
DAV:   5    -0.146114937821E+03   -0.48688E-03   -0.81143E-04 19168   0.220E-01    0.195E-02
DAV:   6    -0.146114949130E+03   -0.11310E-04   -0.64856E-05 15128   0.187E-01    0.992E-03
DAV:   7    -0.146114949010E+03    0.12074E-06   -0.90459E-06 12232   0.978E-02
   1 F= -.14611495E+03 E0= -.14610809E+03  d E =-.137272E-01

Sc4SbH8, as DFT relaxed it:
I4/m; a 8.697, b 8.697, c 3.459, α 90.0, β 90.0, γ 90.0
Sc 8h 0.928 0.725 0.000
Sb 2b 0.000 0.000 0.500
H 8h 0.779 0.667 0.500
H 8h 0.010 0.639 0.500
Sc has 7 H at 1.96–2.22 Å.

The relaxation of Sc4SbH8 on the coarser k-mesh, printed by the script:
step   energy/eV  volume/Å³  force/(eV/Å)  pressure/GPa  cycles
   1  -116.18287    128.923        0.0585         1.525       8
   2  -116.21238    130.777        0.0483        -0.033      11
   3  -116.21333    130.822        0.0065        -0.024      11

VASP's OSZICAR for Sc4SbH8, on the final 10×6×6 k-mesh:
       N       E                     dE             d eps       ncg     rms          rms(c)
DAV:   1    -0.116249203249E+03   -0.11625E+03   -0.19415E+00 29640   0.167E+01    0.116E+00
DAV:   2    -0.116225177619E+03    0.24026E-01   -0.11376E-01 32096   0.304E+01    0.465E-01
DAV:   3    -0.116230989794E+03   -0.58122E-02   -0.85471E-02 32868   0.348E+00    0.252E-01
DAV:   4    -0.116230842135E+03    0.14766E-03   -0.53367E-03 33184   0.239E+00    0.157E-01
DAV:   5    -0.116231375936E+03   -0.53380E-03   -0.10119E-03 30168   0.372E-01    0.185E-02
DAV:   6    -0.116231381265E+03   -0.53293E-05   -0.92270E-05 25812   0.155E-01    0.998E-03
DAV:   7    -0.116231383689E+03   -0.24240E-05   -0.19389E-05 22988   0.890E-02
   1 F= -.11623138E+03 E0= -.11622350E+03  d E =-.157690E-01

Sc7Sb2H15, as DFT relaxed it:
Cm; a 6.546, b 16.790, c 5.675, α 90.0, β 125.1, γ 90.0
Sc 4b 0.742 0.778 0.818
Sc 4b 0.332 0.617 0.414
Sc 4b 0.714 0.609 0.218
Sc 2a 0.739 0.000 0.832
Sb 4b 0.881 0.610 0.828
H 4b 0.934 0.943 0.206
H 4b 0.383 0.610 0.815
H 4b 0.894 0.774 0.581
H 4b 0.556 0.842 0.440
H 2a 0.820 0.000 0.529
H 4b 0.959 0.820 0.225
H 4b 0.133 0.779 0.046
H 2a 0.101 0.000 0.026
H 2a 0.430 0.000 0.413
Sc has 6 or 7 H at 1.94–2.18 Å.

The relaxation of Sc7Sb2H15 on the coarser k-mesh, printed by the script:
step   energy/eV  volume/Å³  force/(eV/Å)  pressure/GPa  cycles
   1   -213.2505    251.424        0.0743         1.268      11
   2  -213.25721    256.481        0.1315        -0.208      12
   3  -213.26655    256.394        0.1362         -0.57      12
   4  -213.27259    255.203        0.0139        -0.052      10

VASP's OSZICAR for Sc7Sb2H15, on the final 5×5×3 k-mesh:
       N       E                     dE             d eps       ncg     rms          rms(c)
DAV:   1    -0.213361809292E+03   -0.21336E+03   -0.40268E+00 12464   0.237E+01    0.175E+00
DAV:   2    -0.213273781877E+03    0.88027E-01   -0.31500E-01 12832   0.501E+01    0.798E-01
DAV:   3    -0.213283504616E+03   -0.97227E-02   -0.28283E-01 12948   0.721E+00    0.422E-01
DAV:   4    -0.213280332508E+03    0.31721E-02   -0.35561E-02 12752   0.442E+00    0.201E-01
DAV:   5    -0.213282297152E+03   -0.19646E-02   -0.87325E-03 12368   0.860E-01    0.620E-02
DAV:   6    -0.213282190480E+03    0.10667E-03   -0.79380E-04 10792   0.676E-01    0.290E-02
DAV:   7    -0.213282199948E+03   -0.94683E-05   -0.44870E-04 11126   0.250E-01    0.101E-02
DAV:   8    -0.213282207055E+03   -0.71064E-05   -0.59140E-05 10192   0.991E-02
   1 F= -.21328221E+03 E0= -.21328221E+03  d E =-.772985E-23

Sc6SbH15, as DFT relaxed it:
P-1; a 5.865, b 6.819, c 10.376, α 90.0, β 82.0, γ 73.1
Sc 2i 0.387 0.777 0.292
Sc 2i 0.207 0.088 0.580
Sc 2i 0.984 0.877 0.870
Sc 2i 0.618 0.718 0.713
Sc 2i 0.210 0.560 0.583
Sc 2i 0.044 0.368 0.852
Sb 2i 0.497 0.792 0.998
H 2i 0.958 0.126 0.749
H 2i 0.584 0.727 0.440
H 2i 0.433 0.034 0.406
H 2i 0.679 0.880 0.245
H 2i 0.041 0.358 0.245
H 2i 0.252 0.811 0.685
H 2i 0.146 0.842 0.469
H 2i 0.941 0.889 0.057
H 2i 0.733 0.942 0.760
H 2i 0.036 0.368 0.654
H 2i 0.423 0.506 0.404
H 2i 0.135 0.334 0.453
H 2i 0.322 0.473 0.757
H 2i 0.920 0.394 0.048
H 2i 0.707 0.446 0.797
Sc has 7 to 10 H at 1.92–2.26 Å.

The relaxation of Sc6SbH15 on the coarser k-mesh, printed by the script:
step   energy/eV  volume/Å³  force/(eV/Å)  pressure/GPa  cycles
   1  -344.21921    387.047        0.1672         1.379      10
   2  -344.25066    389.937        0.1362         0.605      12
   3  -344.25344    395.731        0.1922         -0.67      12
   4  -344.27515    392.763        0.0179        -0.028      10

VASP's OSZICAR for Sc6SbH15, on the final 6×5×4 k-mesh:
       N       E                     dE             d eps       ncg     rms          rms(c)
DAV:   1    -0.344418609463E+03   -0.34442E+03   -0.63313E+00 35520   0.194E+01    0.225E+00
DAV:   2    -0.344290510879E+03    0.12810E+00   -0.43884E-01 35112   0.251E+01    0.983E-01
DAV:   3    -0.344290823928E+03   -0.31305E-03   -0.25957E-01 36192   0.805E+00    0.373E-01
DAV:   4    -0.344292954057E+03   -0.21301E-02   -0.36042E-02 36096   0.259E+00    0.231E-01
DAV:   5    -0.344294318244E+03   -0.13642E-02   -0.61161E-03 36200   0.155E+00    0.964E-02
DAV:   6    -0.344294476424E+03   -0.15818E-03   -0.14899E-03 32824   0.880E-01    0.230E-02
DAV:   7    -0.344294527212E+03   -0.50788E-04   -0.50960E-04 31848   0.155E-01    0.156E-02
DAV:   8    -0.344294530385E+03   -0.31739E-05   -0.69902E-05 20840   0.153E-01
   1 F= -.34429453E+03 E0= -.34427696E+03  d E =-.351370E-01

H, as DFT relaxed it:
I4/mmm; a 3.259, b 3.259, c 4.377, α 90.0, β 90.0, γ 90.0
H 4e 0.000 0.000 0.915
H–H contacts of 0.74 Å.

The relaxation of H on the coarser k-mesh, printed by the script:
step  energy/eV  volume/Å³  force/(eV/Å)  pressure/GPa  cycles
   1   -6.82099     34.557         0.032         -0.14       6
   2   -6.82119      33.87        0.0397        -0.134       6
   3   -6.82227     30.466        0.0217        -0.165       7
   4   -6.82317     26.447        0.0474        -0.107       7
   5   -6.82291     23.083        0.0153        -0.062       7
   6   -6.82331     23.448         0.062         -0.21       7
   7    -6.8239     23.704        0.0618        -0.221       7
   8   -6.82457     23.998        0.0832        -0.002       7
   9   -6.82453     23.014        0.0887         0.046       7
  10   -6.82455     22.412        0.0557         0.019       7
  11   -6.82479     22.331        0.0731          0.05       7
  12    -6.8253       22.6         0.022        -0.061       7
  13   -6.82558     22.986        0.0353        -0.061       7
  14   -6.82573     23.313        0.0418        -0.207       7
  15   -6.82569     23.245        0.0017        -0.133       7

VASP's OSZICAR for H, on the final 13×13×14 k-mesh:
       N       E                     dE             d eps       ncg     rms          rms(c)
DAV:   1    -0.682544069480E+01   -0.68254E+01   -0.38290E-02 18104   0.843E-01    0.783E-02
DAV:   2    -0.682555793001E+01   -0.11724E-03   -0.34607E-04 23494   0.702E-02    0.542E-02
DAV:   3    -0.682563457617E+01   -0.76646E-04   -0.16135E-04 18746   0.566E-02    0.111E-02
DAV:   4    -0.682563141977E+01    0.31564E-05   -0.13523E-05 18722   0.160E-02    0.620E-03
DAV:   5    -0.682563336910E+01   -0.19493E-05   -0.34270E-06 20312   0.896E-03    0.998E-04
DAV:   6    -0.682563335260E+01    0.16502E-07   -0.69271E-08 20978   0.119E-03
   1 F= -.68256334E+01 E0= -.68256334E+01  d E =-.284633E-10

The lowest states of the two searches for Sc5SbH12, in the potential:
group  atoms  Å³/atom  meV/atom
Amm2      18     9.10       0.0
Amm2      18     9.10       0.0
P-1       36     9.13      22.2
P1        36     9.17      22.3
P1        36     9.18      25.6
P-1       36     9.23      26.6
Cm        36     9.19      27.7
Cm        36     9.19      27.7
Cm        36     9.18      28.3
Cm        36     9.18      28.3
Pm        36     9.06      29.0
Cm        18     9.64      29.7

The lowest of them:
Amm2; a 3.321, b 16.462, c 5.990, α 90.0, β 90.0, γ 90.0
Sc 4e 0.500 0.146 0.998
Sc 4d 0.000 0.175 0.501
Sc 2b 0.500 0.000 0.463
Sb 2a 0.000 0.000 0.021
H 4d 0.000 0.309 0.663
H 4e 0.500 0.121 0.666
H 4e 0.500 0.262 0.990
H 4e 0.500 0.119 0.332
H 4d 0.000 0.188 0.838
H 4d 0.000 0.440 0.014
Sc has 7 to 9 H at 1.90–2.33 Å (uncounted ones from 2.41).

The lowest states of the two searches for Sc6SbH15, in the potential:
group  atoms  Å³/atom  meV/atom
P-1       44     8.80       0.0
P1        44     8.87       4.3
P1        44     8.87       4.4
P1        44     8.78       5.9
P1        44     8.78       5.9
Cm        44     8.84       6.7
P-1       44     8.80       7.0
P-1       44     8.80       7.0
Pm        44     8.99       7.7
Cm        44     9.02       7.8
Cm        44     9.03       7.9
Cm        44     8.93       8.6

The lowest of them:
P-1; a 5.828, b 6.800, c 10.314, α 90.0, β 82.3, γ 73.0
Sc 2i 0.385 0.776 0.291
Sc 2i 0.208 0.086 0.579
Sc 2i 0.986 0.876 0.871
Sc 2i 0.621 0.719 0.713
Sc 2i 0.209 0.561 0.582
Sc 2i 0.048 0.367 0.852
Sb 2i 0.496 0.793 0.997
H 2i 0.961 0.125 0.749
H 2i 0.581 0.728 0.440
H 2i 0.432 0.034 0.406
H 2i 0.677 0.878 0.244
H 2i 0.037 0.358 0.245
H 2i 0.257 0.811 0.684
H 2i 0.145 0.841 0.470
H 2i 0.938 0.890 0.058
H 2i 0.725 0.945 0.766
H 2i 0.038 0.367 0.654
H 2i 0.420 0.507 0.403
H 2i 0.135 0.337 0.454
H 2i 0.323 0.472 0.757
H 2i 0.914 0.395 0.047
H 2i 0.709 0.446 0.798
Sc has 7 to 10 H at 1.91–2.27 Å.

The lowest states of the two searches for Sc7Sb2H15, in the potential:
group  atoms  Å³/atom  meV/atom
Cm        24    10.48       0.0
P1        24    10.38       8.8
P1        48    10.42      12.3
Cm        48     9.96      12.6
P1        48    10.02      12.8
P1        48    10.25      13.5
Cm        48     9.93      14.1
P1        48    10.02      15.4
P1        48    10.14      17.7
P1        24    10.19      18.3
P1        24    10.56      19.3
Cm        24    10.24      20.4

The lowest of them:
Cm; a 6.495, b 16.723, c 5.653, α 90.0, β 125.0, γ 90.0
Sc 4b 0.424 0.722 0.181
Sc 4b 0.418 0.883 0.586
Sc 4b 0.995 0.892 0.782
Sc 2a 0.907 0.000 0.170
Sb 4b 0.552 0.890 0.171
H 4b 0.227 0.557 0.794
H 4b 0.068 0.890 0.185
H 4b 0.812 0.726 0.419
H 4b 0.615 0.659 0.560
H 2a 0.292 0.000 0.470
H 4b 0.233 0.680 0.774
H 4b 0.589 0.720 0.952
H 2a 0.081 0.000 0.981
H 2a 0.014 0.000 0.586
Sc has 6 or 7 H at 1.93–2.16 Å.

The lowest states of the two searches for Sc5Sb3H6, in the potential:
group  atoms  Å³/atom  meV/atom
Cm        14    14.62       0.0
Amm2      14    14.00       0.9
Pm        14    13.99       2.7
Cm        14    14.11       5.5
Cm        14    14.10       5.5
Cm        14    14.31       7.6
Cm        14    14.31       7.6
Cm        14    14.35       8.8
Fmm2      14    14.40       8.9
P21       28    14.28       9.1
Pm        28    14.01       9.3
P1        14    14.80      10.0

The lowest of them:
Cm; a 10.651, b 3.675, c 10.752, α 90.0, β 103.4, γ 90.0
Sc 2a 0.004 0.500 0.145
Sc 2a 0.305 0.000 0.417
Sc 2a 0.384 0.000 0.738
Sc 2a 0.131 0.500 0.578
Sc 2a 0.278 0.500 0.945
Sb 2a 0.008 0.000 0.368
Sb 2a 0.223 0.000 0.138
Sb 2a 0.096 0.000 0.789
H 2a 0.439 0.500 0.076
H 2a 0.259 0.500 0.468
H 2a 0.300 0.500 0.744
H 2a 0.238 0.000 0.585
H 2a 0.389 0.000 0.933
H 2a 0.445 0.000 0.576
Sc has 3 to 5 H at 1.95–2.33 Å.

The lowest states of the two searches for Sc4SbH8, in the potential:
group  atoms  Å³/atom  meV/atom
I4/m      13     9.92       0.0
I4/m      13     9.92       0.0
R3        39     9.96      19.5
C2        26    10.18      19.9
C2        26    10.18      19.9
P-1       26    10.23      20.5
C2/c      26    10.28      20.7
P1        26    10.16      23.0
P21       26    10.16      23.6
P1        26    10.51      23.6
P1        26    10.60      25.9
P1        13    10.14      26.1

The lowest of them:
I4/m; a 8.712, b 8.712, c 3.397, α 90.0, β 90.0, γ 90.0
Sc 8h 0.073 0.726 0.000
Sb 2b 0.000 0.000 0.500
H 8h 0.219 0.669 0.500
H 8h 0.988 0.640 0.500
Sc has 7 H at 1.95–2.18 Å.

The lowest states of the two searches for Sc4SbH10, in the potential:
group    atoms  Å³/atom  meV/atom
P63/mmc     60     8.92       0.0
P1          45     8.95       0.5
Cm          45     8.94       0.5
P1          45     8.90       8.7
P1          45     8.90       8.7
Pm          60     8.93      11.5
Cm          45     8.88      11.7
Pm          30     8.93      21.1
Pm          30     8.93      21.1
Cm          45     8.89      21.3
Cm          45     8.89      21.3
P1          45     8.89      21.4

The lowest of them:
Cmcm; a 3.377, b 5.849, c 27.094, α 90.0, β 90.0, γ 90.0
Sc 8f 0.000 0.832 0.836
Sc 8f 0.500 0.665 0.945
Sb 4c 0.500 0.665 0.750
H 8f 0.000 0.499 0.663
H 8f 0.500 0.666 0.634
H 8f 0.000 0.832 0.910
H 8f 0.500 0.999 0.945
H 8f 0.000 0.832 0.980
Sc has 7 or 11 H at 1.95–2.17 Å.

The lowest states of the two searches for Sc5Sb2H6, in the potential:
group   atoms  Å³/atom  meV/atom
C2/m       13    13.07       0.0
I4/mmm     13    12.82      22.5
I4/mmm     13    12.82      22.5
C2/m       26    13.68      22.8
Pm         39    13.23      29.7
P21/m      26    13.19      31.5
Pm         52    13.23      32.9
Pm         26    13.28      35.2
R-3m       13    13.15      37.2
P1         26    13.08      37.4
P1         26    13.10      38.2
C2/c       26    12.66      39.7

The lowest of them:
C2/m; a 11.002, b 3.577, c 8.680, α 90.0, β 95.9, γ 90.0
Sc 2b 0.000 0.500 0.000
Sc 4i 0.576 0.500 0.330
Sc 4i 0.786 0.000 0.149
Sb 4i 0.641 0.000 0.599
H 4i 0.890 0.500 0.785
H 4i 0.823 0.500 0.047
H 4i 0.969 0.000 0.123
Sc has 3 to 8 H at 1.98–2.13 Å.

The lowest states of the two searches for Sc3SbH4, in the potential:
group   atoms  Å³/atom  meV/atom
C2/m       16    12.26       0.0
C2/m       16    12.25       0.0
P4/mmm      8    12.03      11.6
P4/mmm      8    12.03      11.6
C2/m       24    12.38      20.4
Cmcm       16    12.01      23.8
Cmcm       16    12.01      23.8
Fmmm       16    11.90      33.7
Fmmm       16    11.91      33.7
Cm         24    12.37      42.9
Pm         24    12.28      44.9
Pm         24    12.30      45.5

The lowest of them:
C2/m; a 11.033, b 3.500, c 10.367, α 90.0, β 101.6, γ 90.0
Sc 4i 0.626 0.500 0.693
Sc 4i 0.882 0.000 0.856
Sc 4i 0.874 0.500 0.573
Sb 4i 0.617 0.000 0.913
H 4i 0.939 0.000 0.679
H 4i 0.687 0.500 0.526
H 4i 0.816 0.500 0.755
H 4i 0.566 0.000 0.602
Sc has 3 to 8 H at 1.97–2.11 Å.

The lowest states of the two searches for Sc2SbH2, in the potential:
group  atoms  Å³/atom  meV/atom
C2/m      10    14.24       0.0
C2/m      10    14.24       0.0
C2/c      20    14.25      24.8
C2/c      20    14.25      24.8
Pnma      20    15.36      29.9
P-1       20    14.35      30.9
P1        30    14.21      31.9
Pnma      20    14.37      33.9
Pnma      20    14.37      33.9
P1        30    14.23      34.5
C2/m      20    14.65      36.4
P21/m     10    15.22      47.8

The lowest of them:
C2/m; a 10.946, b 3.708, c 7.918, α 90.0, β 117.6, γ 90.0
Sc 4i 0.844 0.000 0.448
Sc 4i 0.030 0.500 0.814
Sb 4i 0.678 0.500 0.141
H 4i 0.969 0.000 0.321
H 4i 0.152 0.500 0.436
Sc has 3 or 5 H at 2.01–2.14 Å.

The lowest of them:
P1; a 5.857, b 6.548, c 11.893, α 89.6, β 81.3, γ 89.7
Sc 0.384 0.077 0.553
Sc 0.560 0.516 0.523
Sc 0.979 0.328 0.078
Sc 0.998 0.826 0.996
Sc 0.437 0.325 0.789
Sc 0.574 0.834 0.261
Sc 0.416 0.337 0.282
Sc 0.559 0.832 0.796
Sc 0.504 0.077 0.031
Sc 0.468 0.571 0.039
Sb 0.906 0.328 0.330
Sb 0.919 0.230 0.839
Sb 0.068 0.838 0.746
Sb 0.065 0.720 0.241
H 0.335 0.346 0.634
H 0.461 0.041 0.381
H 0.346 0.818 0.960
H 0.814 0.570 0.021
H 0.517 0.823 0.112
H 0.433 0.070 0.872
H 0.580 0.823 0.541
H 0.555 0.567 0.195
H 0.797 0.026 0.099
H 0.392 0.319 0.958
H 0.527 0.071 0.693
H 0.292 0.343 0.131
H 0.633 0.319 0.099
H 0.542 0.562 0.868
H 0.685 0.845 0.944
H 0.156 0.062 0.058
H 0.156 0.552 0.992
H 0.484 0.609 0.373
H 0.058 0.907 0.512
H 0.368 0.324 0.454
H 0.434 0.073 0.203
H 0.555 0.576 0.690
H 0.109 0.924 0.450
H 0.221 0.630 0.557
H 0.240 0.619 0.492
H 0.658 0.241 0.552
H 0.864 0.558 0.596
H 0.048 0.224 0.540
H 0.024 0.188 0.601
H 0.910 0.523 0.535
Sc has 5 to 10 H at 1.86–2.30 Å (uncounted ones from 2.33); Sb has 0 or 8 H at 2.68–3.22 Å (uncounted ones from 2.76); H–H contacts of 0.76–0.77 Å.

The lowest states of the two searches for ScH3, in the potential:
group  atoms  Å³/atom  meV/atom
P63       24     7.26       0.0
P63       24     7.26       0.0
P63cm     24     7.25       0.3
P63cm     24     7.24       0.3
R-3       24     7.26       0.5
Pc        64     7.25       2.4
R-3c      24     7.29       2.5
R-3c      24     7.29       2.5
P1        64     7.26       2.6
Pbca      32     7.25       4.7
Pbca      32     7.25       4.7
P63/m      8     8.81      19.3

The lowest of them:
P63; a 5.764, b 5.764, c 6.054, α 90.0, β 90.0, γ 120.0
Sc 6c 0.667 0.673 0.250
H 6c 0.295 0.301 0.088
H 6c 0.348 0.375 0.411
H 2a 0.000 0.000 0.317
H 2b 0.333 0.667 0.184
H 2b 0.667 0.333 0.229
Sc has 9 H at 1.95–2.11 Å.
